# Ideal strength: SiMo3H22, polymorph S41 (part 1 of 2)

The nominal charges in SiMo3H22 are Si +4, Mo +6 and H -1.

## Ideal strength of SiMo3H22, polymorph S41

The ideal strength is the highest stress that a perfect crystal bears before it gives way. A real one fails at its flaws far sooner, but the ideal strength sets the limit, and shows which bonds go first and whether shear or tension is the easier way to fail.

The settings and the unstrained structure are those of the elastic constants: VASP with plane waves up to 600 eV and r²SCAN+rVV10, in a cell of 52 atoms with a 10×10×1 k-mesh. In this calculation the cell at rest has no gap, so every cell's levels are filled by linear tetrahedra, whether or not its distortion opens one. There is no spin polarisation or spin–orbit coupling. A load is applied in steps, each to the last one's relaxed cell. One strain is imposed, and the other five and the atoms relax until those stresses match the unstrained cell's, to forces under 10 meV/Å, or 20 after eight points. A relaxation starts from a guess in the open learned potential PET-OMat, where that stays near the start. That guess could break a bond too soon, so where the stress falls by over 3% straight after its highest, the step is done again without it. A load ends once its stress has fallen by about 2% from its highest, or after twelve steps, or at a step that doesn't settle. So only the first peak is found, which may be a slip or a change of structure rather than a fracture. The first pull is across the most widely spaced planes. The shear slides the most widely spaced planes along their shortest repeat, in one sense only. The cell keeps whatever symmetry the load leaves it, so a weaker way of failing that breaks that symmetry, or needs a larger cell, would be missed. The numbers of k-points and of points in the Fourier grids stay as they were, so along a stretch the k-mesh gets finer and the grids coarser.

For each point the listings have VASP's last cycle, its energy in eV and its stress, and then the largest force. The stress is in kbar, in the order xx, yy, zz, xy, yz, zx, and is positive in compression. In the tables it is multiplied by −0.1 and resolved on the load. It is the true stress, and the strain is the engineering one. Normal stresses first have the finite basis's offset taken off, which is 0.406 GPa, with tension positive, times the unstrained volume over the cell's own. The unstrained cell keeps a stress of 0.006 0.005 0.005 0.002 -0.002 -0.002 GPa, with tension positive and in the order xx, yy, zz, yz, xz, xy. Indices are the conventional cell's, and Cartesian directions refer to the frame that has x along b and y along a. The unstrained cell's last point was:

```
DAV:  14    -0.326512005840E+03    0.54406E-08   -0.49118E-08  8580   0.102E-03
   1 F= -.32651201E+03 E0= -.32651201E+03  d E =0.000000E+00
  in kB      -4.11740    -4.11574    -4.11710     0.01556    -0.02336     0.01690
```

The last point's cell, and its atoms' positions in Å and forces in eV/Å, follow. The atoms are in the order 44 H, 2 Si and 6 Mo.

```
  volume of cell :      647.75
      direct lattice vectors                 reciprocal lattice vectors
     4.074338400  0.000946400 -0.002124000     0.245445158 -0.000010957  0.012534303
     0.000539200  4.074103500 -0.006997100    -0.000051016  0.245472555  0.011514580
    -1.993108300 -1.831094700 39.027198200     0.000013349  0.000044010  0.025625903

 POSITION                                       TOTAL-FORCE (eV/Angst)
 -----------------------------------------------------------------------------------
     -0.45980     -1.32009     38.93823        -0.000157     -0.000068     -0.000123
      1.57738      0.71691     38.93364         0.000184      0.000169     -0.000113
      1.53461      2.55149      2.08929        -0.000008     -0.000053     -0.000049
     -0.46119     -1.33605     35.17019         0.000561      0.000245     -0.000174
      3.57298      2.55325      3.67478         0.000063     -0.000009     -0.000379
      1.57590     -1.32355     36.75647         0.000500     -0.000265      0.000144
      1.57439      0.71533     35.16575        -0.000799     -0.000144     -0.000207
      1.53409      0.51726      3.67936        -0.000024      0.000057     -0.000363
      1.59909      2.81753     12.43935        -0.000361     -0.000978     -0.000207
     -0.51258      0.98954     21.09637         0.001335      0.001921     -0.000301
      3.03662      0.42832     17.83299        -0.000033     -0.000224     -0.000312
      1.16099     -1.02798     23.04018        -0.000584      0.001041      0.000281
      1.02175      2.98662     19.60378        -0.000981      0.001315     -0.000288
      1.05913      2.68306     12.93212         0.000462      0.001159      0.000032
     -0.96010      0.43908     21.31820        -0.001723     -0.001809      0.000295
      1.51942      2.45509     19.45412         0.001071     -0.001573     -0.000876
      1.50611      2.49221     22.67685         0.000903     -0.002105      0.000835
     -0.50038      0.94057     17.85790         0.000449      0.000537      0.000134
     -0.77651      0.43092     24.75987         0.000406     -0.000498     -0.000041
      1.53041      2.47428     16.06464         0.000056      0.000778     -0.000475
      1.13120      2.38671      9.36938         0.000851      0.001095     -0.000246
      1.49395      2.47752     25.98584         0.000006      0.000585      0.000980
      3.04111      0.56936     14.23450         0.000208      0.000353      0.000097
      1.47820     -1.01670     29.82196        -0.000064     -0.000326     -0.000389
     -0.52878      1.00825     27.65376         0.000473     -0.000254      0.001271
      3.14241      0.82070     10.82156        -0.000247     -0.000724     -0.000378
      1.79784      2.80826      5.77952        -0.001296     -0.000305      0.000356
      1.34601     -1.02985     26.45085         0.000238     -0.000157     -0.000731
     -0.49784      0.86360     14.65927         0.000353     -0.000847      0.000110
      1.63580     -1.10872     33.34399        -0.001131     -0.000027     -0.000959
      1.68757      2.85387      9.21050        -0.000487     -0.000820      0.000409
     -0.51601      0.50736     31.44554        -0.000078      0.000170     -0.000425
      3.19342      0.80334      7.63716         0.000639     -0.000591     -0.000018
      1.53192      2.49452     29.33207         0.000057      0.000006      0.000493
      1.25579      2.29874      5.83034         0.000209      0.000704      0.000124
     -0.62582      0.43518     28.11742        -0.000070      0.000204     -0.000205
     -0.37816      0.44740     11.15130        -0.000106      0.001104      0.000821
      1.49434      2.46007     32.80753        -0.000205      0.000624     -0.000230
      0.97007      2.94022     16.21137         0.000800     -0.000815      0.001141
     -0.48984      0.99550     30.88464        -0.000280     -0.000807      0.000226
     -0.34623      0.31048      7.79896        -0.000820      0.000705      0.000607
     -0.54845      0.99093     24.32748         0.000306      0.000541      0.000433
      3.57242      0.51890      4.96357         0.000074      0.000028     -0.000631
     -0.46334      0.70380     33.88201        -0.000006      0.000148      0.000187
     -0.46119      0.71278     35.36488         0.000397     -0.000600     -0.001511
      3.57238      0.51741      3.47941        -0.000002     -0.000117      0.000975
      1.53346      2.54785      0.04935        -0.000934      0.000456      0.000405
      1.53420      0.51412      1.94464        -0.000301     -0.000035     -0.001057
      1.57626      0.71352     36.90028         0.001524      0.000513      0.000497
      3.57168      2.55150      1.94009        -0.000509      0.000378     -0.001573
     -0.46110     -1.32402     36.90479        -0.001023     -0.000512      0.000975
      1.57711     -1.32054     38.79585         0.000103     -0.000174      0.000429
 -----------------------------------------------------------------------------------
    total drift:                               -0.000090      0.000412     -0.009800
```

### The pull across (0 0 1)

In Cartesian axes the pull is along (0.00, 0.00, 1.00). Each step adds a strain of 4% to the last cell. Step 3, where the stress falls, started without a guess.

Step 1:

```
point 1
DAV:  39    -0.326174953849E+03    0.82655E-06   -0.59749E-06 14085   0.538E-03
   1 F= -.32617495E+03 E0= -.32617495E+03  d E =0.000000E+00
  in kB     -17.70472   -19.42229   -43.46610    -0.03024    -0.17275     0.37673
  largest force 905.1 meV/Å
point 2
DAV:  14    -0.326483199714E+03    0.15891E-05   -0.16500E-06  9150   0.849E-03
   1 F= -.32648320E+03 E0= -.32648320E+03  d E =0.000000E+00
  in kB      -4.29204    -4.23277    -9.63013    -0.10358    -0.04355     0.00786
  largest force 156.0 meV/Å
point 3
DAV:  11    -0.326496563184E+03    0.15557E-05   -0.16573E-05 14790   0.245E-02
   1 F= -.32649656E+03 E0= -.32649656E+03  d E =0.000000E+00
  in kB      -3.31609    -3.34511    -3.76051     0.18000     0.02016     0.02560
  largest force 78.4 meV/Å
point 4
DAV:   8    -0.326500089759E+03    0.21363E-05   -0.18995E-05 16860   0.221E-02
   1 F= -.32650009E+03 E0= -.32650009E+03  d E =0.000000E+00
  in kB      -4.03567    -3.99917    -4.94079    -0.06246    -0.06848     0.01391
  largest force 50.4 meV/Å
point 5
DAV:  10    -0.326502399936E+03    0.16330E-05   -0.21361E-05 13905   0.248E-02
   1 F= -.32650240E+03 E0= -.32650240E+03  d E =0.000000E+00
  in kB      -4.39860    -4.39759    -5.61959     0.11463     0.01565     0.03393
  largest force 52.2 meV/Å
point 6
DAV:   9    -0.326503742650E+03   -0.98993E-06   -0.12115E-05 14340   0.180E-02
   1 F= -.32650374E+03 E0= -.32650374E+03  d E =0.000000E+00
  in kB      -4.23808    -4.23290    -5.08867    -0.11021    -0.09134    -0.02580
  largest force 22.9 meV/Å
point 7
DAV:  10    -0.326503379363E+03    0.22551E-05   -0.15765E-05 11550   0.221E-02
   1 F= -.32650338E+03 E0= -.32650338E+03  d E =0.000000E+00
  in kB      -3.87335    -3.84812    -4.28709     0.10307     0.11383     0.14517
  largest force 33.5 meV/Å
point 8
DAV:  10    -0.326504247105E+03    0.12694E-05   -0.14371E-05 12000   0.210E-02
   1 F= -.32650425E+03 E0= -.32650425E+03  d E =0.000000E+00
  in kB      -3.95873    -3.96914    -4.68138     0.07596    -0.00985     0.02719
  largest force 11.7 meV/Å
point 9
DAV:   8    -0.326504469711E+03   -0.11939E-05   -0.13622E-05 10815   0.167E-02
   1 F= -.32650447E+03 E0= -.32650447E+03  d E =0.000000E+00
  in kB      -3.99798    -3.98141    -4.57387    -0.12210    -0.03892     0.04388
  largest force 8.8 meV/Å
```

The last point's cell, positions and forces are:

```
  volume of cell :      673.55
      direct lattice vectors                 reciprocal lattice vectors
     4.074022515  0.001780882 -0.001156960     0.245461085 -0.000064694  0.011989077
     0.001372479  4.073719648 -0.006117551    -0.000104188  0.245492458  0.011002545
    -1.982884126 -1.819889540 40.587206230     0.000006981  0.000037000  0.024640306

 POSITION                                       TOTAL-FORCE (eV/Angst)
 -----------------------------------------------------------------------------------
     -0.45320     -1.30756     40.50057         0.000274      0.000525     -0.000588
      1.58510      0.72965     40.49674        -0.000064      0.000215      0.000347
      1.53122      2.55221      2.09142        -0.000394      0.000441     -0.000042
     -0.45156     -1.32375     36.73153        -0.001324      0.001071      0.001164
      3.56854      2.55452      3.67789        -0.000226      0.000378     -0.000045
      1.58355     -1.31045     38.31780         0.000001      0.000749      0.001229
      1.57406      0.72871     36.72802         0.004693     -0.000149      0.001354
      1.53052      0.51783      3.68156        -0.000648     -0.000083     -0.000303
      1.60308      2.80865     12.92899        -0.003346     -0.001317      0.002847
     -0.51287      0.99434     21.94170         0.000012     -0.000017      0.000176
      3.04869      0.43272     18.55503         0.000388      0.000379      0.000173
      1.17772     -1.02568     23.94748         0.000192     -0.000087     -0.000013
      1.02976      2.99114     20.37380         0.000266     -0.000160      0.000109
      1.06456      2.70673     13.43117         0.003407      0.001910     -0.003497
     -0.95203      0.43770     22.16494         0.000062      0.000098     -0.000046
      1.52316      2.45462     20.22783        -0.000135      0.000306      0.000123
      1.51461      2.48152     23.59637        -0.000029      0.000199      0.000232
     -0.48883      0.94499     18.57873        -0.000123     -0.000269      0.000250
     -0.74965      0.43485     25.73857         0.000045     -0.000021      0.000097
      1.54883      2.48555     16.70570        -0.002233      0.002456      0.000301
      1.12819      2.40215      9.70384        -0.000479      0.000292     -0.001107
      1.50116      2.48696     27.03423        -0.000105      0.000215      0.000494
      3.05159      0.59063     14.79869         0.002516      0.001693      0.002149
      1.48682     -1.02703     31.05098         0.000328     -0.002386      0.000740
     -0.51714      1.01537     28.78396        -0.000257     -0.000398      0.001216
      3.13689      0.81679     11.20948         0.005819     -0.003432      0.003088
      1.78614      2.82079      5.80999        -0.004897     -0.005534      0.001136
      1.36380     -1.01675     27.49768         0.000350      0.000106      0.000422
     -0.48167      0.85204     15.23665        -0.002376     -0.001355     -0.002056
      1.63893     -1.09145     34.87460         0.000799      0.002078      0.002197
      1.69503      2.85566      9.54336         0.000377      0.000399     -0.001762
     -0.50855      0.50900     32.88948         0.000211      0.000893      0.000254
      3.19640      0.80617      7.76884        -0.000707      0.000494     -0.000658
      1.53526      2.50209     30.54086        -0.000433      0.002846      0.003478
      1.25475      2.29787      5.82865         0.005100      0.005438      0.000621
     -0.61262      0.44667     29.25312         0.000286      0.000425      0.001150
     -0.37875      0.48255     11.57191        -0.006127      0.004257     -0.004355
      1.49640      2.47249     34.34412        -0.000761     -0.001784     -0.002331
      0.98552      2.93740     16.88213         0.002641     -0.002119      0.000168
     -0.48309      0.98267     32.31633        -0.000445     -0.001254      0.001812
     -0.34285      0.31161      7.92610         0.000556     -0.000231     -0.000357
     -0.53858      1.00250     25.30761         0.000257      0.000278      0.000121
      3.56743      0.52024      4.96733         0.000369      0.000111      0.000436
     -0.45572      0.71694     35.44248        -0.001517     -0.000036      0.000771
     -0.45119      0.72574     36.92591        -0.005747     -0.001005     -0.003997
      3.56761      0.51849      3.48276        -0.000165      0.000066      0.000965
      1.53057      2.54903      0.05159         0.001162     -0.001552     -0.003662
      1.53017      0.51515      1.94671         0.001508     -0.000945      0.005916
      1.58429      0.72666     38.46285        -0.002941     -0.002842     -0.007774
      3.56808      2.55279      1.94309         0.000538     -0.000975      0.004637
     -0.45354     -1.31132     38.46640         0.002697      0.000409     -0.005986
      1.58367     -1.30758     40.35813         0.000624     -0.000774     -0.001596
 -----------------------------------------------------------------------------------
    total drift:                                0.002463     -0.008064     -0.005173
```

Step 2:

```
point 1
DAV:  38    -0.326156705208E+03    0.99557E-06   -0.23138E-05 12360   0.134E-02
   1 F= -.32615671E+03 E0= -.32615671E+03  d E =0.000000E+00
  in kB     -17.13720   -18.70032   -42.35709    -0.09826    -0.17801     0.32381
  largest force 908.7 meV/Å
point 2
DAV:  14    -0.326462386075E+03    0.22344E-05   -0.11715E-06 10875   0.745E-03
   1 F= -.32646239E+03 E0= -.32646239E+03  d E =0.000000E+00
  in kB      -4.67708    -4.62871   -10.85023    -0.06652    -0.04235    -0.00792
  largest force 162.2 meV/Å
point 3
DAV:  12    -0.326479732492E+03   -0.10619E-05   -0.80996E-06 12645   0.162E-02
   1 F= -.32647973E+03 E0= -.32647973E+03  d E =0.000000E+00
  in kB      -3.14579    -3.14115    -3.71166     0.05930     0.00627    -0.00557
  largest force 76.4 meV/Å
point 4
DAV:  10    -0.326483499437E+03    0.40311E-06   -0.91031E-06 12255   0.186E-02
   1 F= -.32648350E+03 E0= -.32648350E+03  d E =0.000000E+00
  in kB      -3.82493    -3.83068    -4.90371     0.05814    -0.06100     0.03199
  largest force 55.4 meV/Å
point 5
DAV:  10    -0.326486119615E+03    0.24196E-05   -0.24767E-05 14145   0.266E-02
   1 F= -.32648612E+03 E0= -.32648612E+03  d E =0.000000E+00
  in kB      -4.23518    -4.25117    -5.70689    -0.02643    -0.00126     0.03962
  largest force 47.7 meV/Å
point 6
DAV:  10    -0.326487783433E+03    0.22426E-05   -0.18161E-05 12210   0.231E-02
   1 F= -.32648778E+03 E0= -.32648778E+03  d E =0.000000E+00
  in kB      -4.08126    -4.06639    -5.18899     0.07854    -0.08655     0.00361
  largest force 14.1 meV/Å
point 7
DAV:  11    -0.326487412447E+03   -0.53434E-06   -0.29916E-06 10905   0.957E-03
   1 F= -.32648741E+03 E0= -.32648741E+03  d E =0.000000E+00
  in kB      -3.76758    -3.74589    -4.24634    -0.11455     0.16136     0.12471
  largest force 34.6 meV/Å
point 8
DAV:  10    -0.326488435236E+03    0.13796E-05   -0.19872E-05 13920   0.235E-02
   1 F= -.32648844E+03 E0= -.32648844E+03  d E =0.000000E+00
  in kB      -3.87325    -3.89435    -4.79831    -0.01172    -0.00244     0.03139
  largest force 4.0 meV/Å
point 9
DAV:   8    -0.326489016584E+03   -0.10185E-05   -0.12072E-05 14100   0.160E-02
   1 F= -.32648902E+03 E0= -.32648902E+03  d E =0.000000E+00
  in kB      -3.95331    -3.92639    -4.65933     0.11745    -0.06069     0.01030
  largest force 8.0 meV/Å
```

The last point's cell, positions and forces are:

```
  volume of cell :      700.61
      direct lattice vectors                 reciprocal lattice vectors
     4.074499049  0.000372963 -0.000442665     0.245430190  0.000016259  0.011482382
    -0.000036085  4.073954852 -0.004997256    -0.000021329  0.245474605  0.010497798
    -1.974647553 -1.805281023 42.209664619     0.000002571  0.000029062  0.023692620

 POSITION                                       TOTAL-FORCE (eV/Angst)
 -----------------------------------------------------------------------------------
     -0.44948     -1.29129     42.11706        -0.000021      0.000529     -0.003385
      1.58803      0.74544     42.11373        -0.000222     -0.000057     -0.000009
      1.52568      2.55368      2.08564        -0.000223      0.000153      0.002454
     -0.44826     -1.30266     38.34820        -0.000284     -0.001634      0.000395
      3.56323      2.55470      3.67302        -0.000326      0.000299     -0.000275
      1.58763     -1.29449     39.93551        -0.000223      0.000911     -0.000152
      1.58406      0.74453     38.34556         0.000467      0.000941      0.001533
      1.52502      0.51838      3.67582         0.000163      0.000371     -0.000476
      1.61163      2.80815     13.46046        -0.003453     -0.000891      0.003506
     -0.51076      0.99763     22.81939        -0.000476     -0.000621      0.000140
      3.05466      0.43147     19.30720         0.000302      0.000197      0.000105
      1.20073     -1.02002     24.90730         0.001014     -0.001225     -0.000518
      1.03339      2.99128     21.18826         0.001276     -0.001453     -0.000410
      1.06309      2.72889     13.95573         0.003580      0.001406     -0.003817
     -0.94031      0.43952     23.05704         0.000508      0.000503     -0.000012
      1.52710      2.45161     21.05571        -0.001147      0.001171      0.000993
      1.51569      2.48518     24.54204        -0.000759      0.001230      0.000719
     -0.48215      0.94370     19.33218        -0.000239     -0.000377      0.000113
     -0.72600      0.44187     26.76136         0.000862      0.001374     -0.000899
      1.55788      2.49622     17.38316        -0.000245      0.000458      0.000181
      1.12511      2.41401     10.04122         0.001557      0.001625     -0.002132
      1.50021      2.49666     28.12600        -0.000750      0.001939      0.001943
      3.05858      0.60733     15.39814         0.001252      0.001111      0.001336
      1.49659     -1.03450     32.34638         0.000480     -0.003336     -0.000670
     -0.52144      1.01575     29.94561        -0.000976     -0.003757      0.003524
      3.13336      0.82231     11.63674         0.000906     -0.000530      0.000172
      1.78887      2.81621      5.79811        -0.001248     -0.001156     -0.000308
      1.38854     -1.01284     28.60158         0.000805     -0.001680     -0.000851
     -0.47068      0.85642     15.83767        -0.000996     -0.000633     -0.000973
      1.65172     -1.07353     36.50372         0.001335      0.003100      0.002896
      1.69885      2.85459      9.87008        -0.001335     -0.001071     -0.001789
     -0.50154      0.52257     34.40054         0.000109      0.000336      0.002231
      3.19666      0.80093      7.89479        -0.000834      0.000684     -0.002223
      1.53272      2.51597     31.81475        -0.000755      0.003936      0.004415
      1.25405      2.29722      5.81849         0.000673      0.001168     -0.000285
     -0.59464      0.46317     30.43748         0.000936      0.003583     -0.002210
     -0.37496      0.50547     12.00007        -0.001389      0.001140     -0.001492
      1.49400      2.48444     35.98471        -0.001408     -0.002161     -0.003937
      0.99186      2.94052     17.56915         0.000351     -0.000240      0.000046
     -0.47922      0.98391     33.81744        -0.000344     -0.002678      0.003843
     -0.33748      0.30924      8.03518         0.000408     -0.000133     -0.002445
     -0.53696      1.00958     26.32040        -0.000679     -0.001343      0.001015
      3.56295      0.51973      4.96237        -0.000467      0.000216     -0.000085
     -0.45146      0.73450     37.05935        -0.000347      0.001077     -0.000365
     -0.44886      0.74215     38.54303        -0.000889      0.003576     -0.001283
      3.56297      0.51850      3.47749        -0.000372      0.000213      0.001444
      1.52528      2.55105      0.04613        -0.000392     -0.003255     -0.000028
      1.52540      0.51648      1.94104         0.001155     -0.001251      0.001933
      1.58771      0.74283     40.08035        -0.001558     -0.003370     -0.007043
      3.56279      2.55346      1.93830         0.000661     -0.001361      0.000076
     -0.44971     -1.29443     40.08293         0.001920     -0.000900     -0.001715
      1.58761     -1.29190     41.97461         0.001637      0.001864      0.004777
 -----------------------------------------------------------------------------------
    total drift:                                0.002788     -0.003760      0.000258
```

Step 3:

```
point 1
DAV:  42    -0.326135398957E+03    0.20185E-05   -0.24233E-06 13425   0.716E-03
   1 F= -.32613540E+03 E0= -.32613540E+03  d E =0.000000E+00
  in kB     -16.57493   -18.10229   -41.06949     0.09134    -0.18112     0.26453
  largest force 908.4 meV/Å
point 2
DAV:  19    -0.326444234981E+03    0.17135E-05   -0.12198E-06 12075   0.603E-03
   1 F= -.32644423E+03 E0= -.32644423E+03  d E =0.000000E+00
  in kB      -4.56460    -4.51947   -10.60987    -0.00311    -0.03979    -0.00782
  largest force 157.3 meV/Å
point 3
DAV:  12    -0.326461864646E+03    0.81955E-07   -0.98013E-06 13710   0.170E-02
   1 F= -.32646186E+03 E0= -.32646186E+03  d E =0.000000E+00
  in kB      -3.06699    -3.05676    -3.62308    -0.01771    -0.01203     0.01786
  largest force 79.9 meV/Å
point 4
DAV:  10    -0.326465398716E+03   -0.39414E-06   -0.14496E-05 15840   0.208E-02
   1 F= -.32646540E+03 E0= -.32646540E+03  d E =0.000000E+00
  in kB      -3.75079    -3.74768    -4.81123     0.10196    -0.03236     0.01848
  largest force 58.2 meV/Å
point 5
DAV:  10    -0.326467966365E+03    0.19251E-05   -0.20279E-05 13635   0.245E-02
   1 F= -.32646797E+03 E0= -.32646797E+03  d E =0.000000E+00
  in kB      -4.10812    -4.11952    -5.51053    -0.03597    -0.01222     0.02376
  largest force 44.1 meV/Å
point 6
DAV:   9    -0.326470178517E+03   -0.98420E-06   -0.66531E-06 12675   0.132E-02
   1 F= -.32647018E+03 E0= -.32647018E+03  d E =0.000000E+00
  in kB      -4.05294    -4.03257    -5.10388     0.06413    -0.02894     0.01057
  largest force 21.2 meV/Å
point 7
DAV:  10    -0.326470922178E+03    0.12860E-05   -0.13143E-05 12315   0.211E-02
   1 F= -.32647092E+03 E0= -.32647092E+03  d E =0.000000E+00
  in kB      -3.83587    -3.88044    -4.47104    -0.23124     0.00177     0.09834
  largest force 14.0 meV/Å
point 8
DAV:  10    -0.326471324213E+03    0.24331E-06   -0.52851E-06 10365   0.160E-02
   1 F= -.32647132E+03 E0= -.32647132E+03  d E =0.000000E+00
  in kB      -3.69796    -3.71516    -4.09188     0.20184    -0.04393    -0.07253
  largest force 21.2 meV/Å
point 9
DAV:   9    -0.326472575129E+03   -0.38425E-06   -0.98613E-06 12435   0.142E-02
   1 F= -.32647258E+03 E0= -.32647258E+03  d E =0.000000E+00
  in kB      -3.72226    -3.62144    -4.00369     0.34747    -0.04037    -0.00939
  largest force 21.4 meV/Å
point 10
DAV:  10    -0.326472914066E+03    0.21896E-05   -0.14308E-05 11550   0.207E-02
   1 F= -.32647291E+03 E0= -.32647291E+03  d E =0.000000E+00
  in kB      -3.81225    -3.86959    -4.25695    -0.39408    -0.04305     0.00212
  largest force 17.2 meV/Å
```

The last point's cell, positions and forces are:

```
  volume of cell :      728.86
      direct lattice vectors                 reciprocal lattice vectors
     4.074831547  0.003722200 -0.001226395     0.245412431 -0.000193074  0.011087241
     0.003313723  4.074899910 -0.002387588    -0.000221186  0.245410796  0.009925410
    -1.984580557 -1.777165459 43.897089559     0.000006844  0.000013343  0.022781403

 POSITION                                       TOTAL-FORCE (eV/Angst)
 -----------------------------------------------------------------------------------
     -0.46072     -1.26292     43.80810        -0.000541     -0.000206      0.000896
      1.57761      0.77779     43.80751        -0.000247     -0.000548     -0.006652
      1.52585      2.55312      2.08974        -0.000332      0.000678     -0.000171
     -0.46137     -1.26324     40.04094         0.000241     -0.005679      0.001609
      3.56366      2.55406      3.67591         0.000234      0.000396     -0.000242
      1.57566     -1.26152     41.62387        -0.000451     -0.000166      0.012809
      1.57918      0.77790     40.03906        -0.002803      0.000713      0.002836
      1.52373      0.51679      3.67769         0.000007      0.000198     -0.000186
      1.62129      2.83220     14.00084        -0.000567     -0.000060      0.000566
     -0.50742      1.00797     23.74315        -0.000747     -0.001049      0.000763
      3.05861      0.43142     20.07494        -0.000221     -0.000193     -0.000136
      1.21951     -1.00282     25.92480        -0.000531      0.001185      0.001396
      1.03083      2.99917     22.00840         0.004867     -0.005577     -0.001169
      1.05407      2.76512     14.47609         0.000616      0.000423     -0.000498
     -0.93711      0.44780     23.97554         0.000839      0.000974     -0.000538
      1.53071      2.45399     21.93397        -0.004705      0.005445      0.000556
      1.52561      2.48871     25.57567         0.000835     -0.001328     -0.000568
     -0.47851      0.94041     20.09459         0.000355      0.000022      0.000253
     -0.69273      0.45869     27.82028        -0.000391     -0.001109      0.001068
      1.55859      2.50645     18.09491        -0.000217      0.000041      0.000105
      1.12294      2.45358     10.27903         0.005224      0.004051     -0.003203
      1.48417      2.52046     29.25367        -0.000325      0.001295      0.001189
      3.05489      0.63948     16.02777         0.000322      0.000074      0.000108
      1.48268     -1.03187     33.78005         0.000400     -0.002894      0.000010
     -0.54739      1.03136     31.13851        -0.000368     -0.001091      0.001131
      3.11731      0.84851     12.08007         0.001767     -0.001160      0.000601
      1.79485      2.80689      5.80347        -0.001940     -0.001002     -0.000418
      1.40993     -0.99425     29.73927         0.000517     -0.001362     -0.002144
     -0.46252      0.87626     16.45750        -0.000411     -0.000046     -0.000406
      1.64779     -1.04734     38.18617        -0.000695     -0.002471     -0.000486
      1.70312      2.87138     10.07589        -0.005395     -0.003633     -0.001276
     -0.51840      0.54526     36.17370         0.000223      0.002949     -0.005883
      3.19570      0.80284      7.78574         0.007830     -0.006343      0.002705
      1.50193      2.54151     33.22945        -0.000548      0.002592      0.003440
      1.25011      2.29839      5.82557         0.001159      0.001174     -0.002076
     -0.59028      0.48834     31.64399         0.000201      0.000971      0.000136
     -0.38176      0.56006     12.45495        -0.001978      0.001550     -0.001340
      1.46762      2.52186     37.66781         0.000684      0.003173      0.003177
      0.98961      2.94864     18.27649         0.000303      0.000007     -0.000425
     -0.49354      0.97914     35.57003        -0.000299     -0.002856      0.001679
     -0.33781      0.31695      7.95362        -0.006750      0.006282     -0.001275
     -0.53784      1.03177     27.37326         0.000645      0.000891     -0.000753
      3.56198      0.51880      4.96319        -0.000054     -0.000246      0.000831
     -0.46198      0.76825     38.75370         0.000168      0.002335     -0.000483
     -0.46091      0.77246     40.23730         0.003822      0.009928     -0.000755
      3.56202      0.51885      3.47859        -0.000759     -0.001527      0.000887
      1.52490      2.55178      0.04999         0.002531      0.005970      0.010304
      1.52398      0.51560      1.94294         0.000237      0.000458      0.009125
      1.57720      0.77608     41.77404         0.000940     -0.008005     -0.009625
      3.56303      2.55499      1.94113         0.000476      0.001330      0.011989
     -0.46177     -1.26397     41.77595        -0.001224      0.002012     -0.014831
      1.57648     -1.25996     43.66764        -0.002944     -0.008564     -0.014631
 -----------------------------------------------------------------------------------
    total drift:                                0.002245     -0.000230      0.007872
```
